# Powder patterns and thermal motion: Ba2AuF7, polymorph S7

DFT here is VASP in r²SCAN+rVV10.

The nominal charges in Ba2AuF7 are Ba +2, Au +3 and F -1.

Conventional cell of polymorph S7 at 300 K, from DFT's static cell and the learned potential's expansion by zero-point and thermal motion together
| Space group | a (Å) | b | c | α (°) | β | γ |
| --- | --- | --- | --- | --- | --- | --- |
| P-1 | 8.759 | 8.859 | 10.532 | 101.3 | 99.7 | 118.7 |

Its highest X-ray peaks from 2θ = 3.1° to 70°, simulated for a wavelength of 1.5406 Å and lines 0.12° wide, each given by the reflection that adds the most at its top, and how far the learned potential's own cell would shift that
| h k l | d (Å) | 2θ (°) | Peak's height (highest = 100) | Shift in 2θ (°) |
| --- | --- | --- | --- | --- |
| 2 0 0 | 3.656 | 24.32 | 98 | 0.06 |
| 0 2 −2 | 3.540 | 25.13 | 100 | −0.05 |
| −2 2 1 | 3.520 | 25.28 | 97 | 0.03 |
| 0 0 3 | 3.277 | 27.19 | 81 | −0.11 |
| 0 2 1 | 3.132 | 28.48 | 57 | −0.06 |
| 2 0 −3 | 2.926 | 30.53 | 51 | −0.08 |

Mean square displacements in S7 at 300 K, in the learned potential (Å²)
| F | Ba | Au |
| --- | --- | --- |
| 0.0226 | 0.0121 | 0.0128 |

Limits and warnings
Texture, absorption, anomalous scattering and diffuse scattering are left out.
With the force constants interpolated between the supercell's own wave vectors, S7 has imaginary modes down to 0.81i THz, which are left out of any sum that meets them. At q = (0, 0, 1/2) in the conventional cell's reciprocal axes, interpolation gives 0.81i THz, and a supercell that holds that wave vector gives 0.73 THz. So that mode is an artefact of the interpolation. False softness tends to overstate the atoms' thermal motion, and makes other values that hang on the lowest modes less sure.
In S7 42% of the rms force at 600 K isn't harmonic, so its values at that temperature and above are rough.
No separate long-range electric term is added to the phonons, so the splitting of longitudinal from transverse optical modes is missing at Γ and rough near it.
